# The linear electro-optic effect: AgB3PbF12, polymorph S1

The nominal charges in AgB3PbF12 are Ag +1, B +3, Pb +2 and F -1.

The modes are from r²SCAN+rVV10, and the response to a field from r²SCAN, in our DFT code.

A field changes the inverse of ε∞ by r times the field, which is the linear electro-optic effect. In a field too fast for the crystal to change its shape, r has two parts. The electrons' is −4d/n⁴ along a principal axis, from the second-harmonic tensor d that was calculated with the piezoelectricity. In pm/V, with the light's pairs xx, yy, zz, yz, xz and xy as rows and the field along x, y and z as columns, it is:

```
 0.000  -0.046   0.000
 0.000   0.006   0.000
 0.000   0.048   0.000
-0.091   0.000   0.047
 0.000  -0.092   0.000
-0.045   0.000  -0.091
```

The ions' part comes from modes that both carry a dipole p and have a Raman tensor R. A field E moves the mode by p·E/ω², which changes ε∞ by 4πR/V times that. The dipoles and tensors are those calculated for the infrared and Raman spectra. Each mode gives the following to r₆₃, the largest entry of the whole, and to its own largest entry, in pm/V:

| cm⁻¹ | Symmetry | Size of p (e/√amu) | Size of R (Å²/√amu) | To r₆₃ | Its largest |
| --- | --- | --- | --- | --- | --- |
| 16.1 | A | 0.0019 | 0.038 | 0.0000 | 0.0338 |
| 33.0 | B | 0.0313 | 0.118 | -0.3741 | 0.3741 |
| 43.1 | A | 0.0160 | 0.101 | 0.0000 | 0.1001 |
| 45.3 | B | 0.0700 | 0.035 | -0.0941 | 0.0941 |
| 50.4 | A | 0.0418 | 0.105 | 0.0000 | 0.1892 |
| 52.9 | B | 0.0765 | 0.036 | -0.0096 | 0.0892 |
| 54.2 | A | 0.1007 | 0.103 | 0.0000 | 0.4754 |
| 59.5 | B | 0.0451 | 0.071 | -0.0299 | 0.0869 |
| 64.0 | A | 0.1959 | 0.017 | 0.0000 | 0.1104 |
| 68.4 | A | 0.1499 | 0.025 | 0.0000 | 0.0848 |
| 68.7 | B | 0.1036 | 0.067 | -0.1229 | 0.1229 |
| 74.5 | B | 0.1340 | 0.063 | 0.0579 | 0.1365 |
| 75.5 | A | 0.0906 | 0.065 | 0.0000 | 0.1190 |
| 82.6 | B | 0.2094 | 0.152 | 0.0300 | 0.4889 |
| 83.5 | B | 0.1777 | 0.145 | -0.3879 | 0.3879 |
| 84.4 | A | 0.2258 | 0.070 | 0.0000 | 0.1930 |
| 91.9 | A | 0.0532 | 0.057 | 0.0000 | 0.0461 |
| 93.4 | B | 0.2216 | 0.050 | -0.0789 | 0.1000 |
| 95.0 | A | 0.1982 | 0.072 | 0.0000 | 0.2611 |
| 96.6 | B | 0.3208 | 0.117 | 0.1901 | 0.2752 |
| 99.8 | A | 0.0323 | 0.195 | 0.0000 | 0.0837 |
| 101.8 | A | 0.0467 | 0.070 | 0.0000 | 0.0285 |
| 103.3 | B | 0.2819 | 0.055 | -0.1670 | 0.1670 |
| 104.3 | A | 0.0952 | 0.159 | 0.0000 | 0.1386 |
| 110.4 | B | 0.1503 | 0.083 | -0.0510 | 0.0703 |
| 111.6 | A | 0.1351 | 0.164 | 0.0000 | 0.2318 |
| 112.2 | B | 0.2230 | 0.089 | -0.0026 | 0.1815 |
| 113.6 | A | 0.0572 | 0.134 | 0.0000 | 0.0817 |
| 116.9 | B | 0.2369 | 0.085 | -0.0310 | 0.1695 |
| 119.1 | A | 0.2460 | 0.126 | 0.0000 | 0.2457 |
| 119.2 | B | 0.1777 | 0.058 | 0.0259 | 0.0734 |
| 130.5 | B | 0.2020 | 0.022 | -0.0097 | 0.0252 |
| 134.7 | B | 0.2820 | 0.145 | 0.1603 | 0.2045 |
| 136.5 | A | 0.0446 | 0.149 | 0.0000 | 0.0485 |
| 142.0 | A | 0.2043 | 0.159 | 0.0000 | 0.1826 |
| 148.1 | A | 0.0671 | 0.170 | 0.0000 | 0.0502 |
| 148.3 | B | 0.1153 | 0.100 | -0.0356 | 0.0495 |
| 153.8 | B | 0.1514 | 0.068 | -0.0004 | 0.0471 |
| 156.0 | A | 0.1088 | 0.121 | 0.0000 | 0.0737 |
| 161.8 | B | 0.1901 | 0.117 | 0.0843 | 0.0843 |
| 166.2 | A | 0.0618 | 0.225 | 0.0000 | 0.0808 |
| 169.8 | B | 0.1890 | 0.052 | -0.0022 | 0.0357 |
| 172.3 | A | 0.2916 | 0.327 | 0.0000 | 0.3872 |
| 175.9 | A | 0.1711 | 0.447 | 0.0000 | 0.2605 |
| 197.4 | B | 0.0456 | 0.098 | 0.0073 | 0.0097 |
| 340.3 | A | 0.0018 | 0.180 | 0.0000 | 0.0003 |
| 342.8 | B | 0.0955 | 0.092 | 0.0034 | 0.0063 |
| 345.0 | A | 0.0031 | 0.155 | 0.0000 | 0.0004 |
| 346.3 | B | 0.0921 | 0.109 | -0.0030 | 0.0076 |
| 347.8 | A | 0.0429 | 0.260 | 0.0000 | 0.0112 |
| 350.3 | B | 0.0475 | 0.142 | -0.0032 | 0.0035 |
| 355.9 | A | 0.0271 | 0.155 | 0.0000 | 0.0031 |
| 360.8 | B | 0.0596 | 0.293 | 0.0007 | 0.0127 |
| 363.5 | A | 0.0263 | 0.256 | 0.0000 | 0.0051 |
| 363.8 | B | 0.0811 | 0.296 | -0.0030 | 0.0207 |
| 367.6 | A | 0.0223 | 0.207 | 0.0000 | 0.0035 |
| 373.5 | B | 0.0950 | 0.105 | -0.0058 | 0.0058 |
| 507.4 | A | 0.0362 | 0.139 | 0.0000 | 0.0021 |
| 508.4 | A | 0.0951 | 0.043 | 0.0000 | 0.0023 |
| 510.1 | B | 0.1899 | 0.122 | -0.0094 | 0.0094 |
| 511.7 | A | 0.0183 | 0.270 | 0.0000 | 0.0022 |
| 511.8 | B | 0.1633 | 0.167 | 0.0040 | 0.0079 |
| 512.3 | A | 0.0224 | 0.286 | 0.0000 | 0.0035 |
| 513.8 | B | 0.1206 | 0.071 | 0.0003 | 0.0032 |
| 516.5 | B | 0.0438 | 0.317 | 0.0012 | 0.0050 |
| 518.1 | A | 0.0095 | 0.238 | 0.0000 | 0.0008 |
| 518.4 | B | 0.0685 | 0.388 | 0.0004 | 0.0110 |
| 518.6 | A | 0.0289 | 0.381 | 0.0000 | 0.0039 |
| 522.6 | B | 0.0563 | 0.115 | 0.0007 | 0.0019 |
| 523.8 | A | 0.0014 | 0.410 | 0.0000 | 0.0003 |
| 523.8 | B | 0.1045 | 0.391 | -0.0082 | 0.0146 |
| 526.6 | A | 0.0365 | 0.385 | 0.0000 | 0.0060 |
| 528.4 | B | 0.1378 | 0.147 | -0.0028 | 0.0074 |
| 529.2 | A | 0.0070 | 0.274 | 0.0000 | 0.0009 |
| 531.8 | B | 0.0507 | 0.236 | 0.0031 | 0.0031 |
| 773.0 | A | 0.0019 | 0.240 | 0.0000 | 0.0001 |
| 773.7 | B | 0.1009 | 0.043 | -0.0001 | 0.0006 |
| 774.5 | A | 0.0389 | 0.514 | 0.0000 | 0.0038 |
| 775.0 | B | 0.0963 | 0.041 | 0.0007 | 0.0007 |
| 778.1 | B | 0.0953 | 0.024 | -0.0001 | 0.0004 |
| 781.9 | A | 0.0035 | 1.990 | 0.0000 | 0.0011 |
| 975.6 | A | 0.1426 | 1.045 | 0.0000 | 0.0177 |
| 976.3 | B | 1.8268 | 0.149 | 0.0235 | 0.0235 |
| 978.6 | A | 0.6530 | 0.803 | 0.0000 | 0.0604 |
| 981.1 | B | 1.7692 | 0.211 | -0.0131 | 0.0360 |
| 995.3 | B | 0.1028 | 0.346 | -0.0037 | 0.0037 |
| 1019.2 | A | 0.2186 | 1.254 | 0.0000 | 0.0380 |
| 1036.4 | B | 1.0344 | 1.400 | 0.1355 | 0.1355 |
| 1041.3 | A | 1.8901 | 0.930 | 0.0000 | 0.1598 |
| 1043.2 | B | 1.0376 | 1.320 | 0.0021 | 0.1409 |
| 1051.6 | A | 0.2741 | 1.106 | 0.0000 | 0.0329 |
| 1057.2 | B | 0.7236 | 0.837 | -0.0384 | 0.0424 |
| 1060.4 | B | 0.9119 | 1.063 | -0.0330 | 0.0754 |
| 1064.1 | A | 0.8175 | 0.723 | 0.0000 | 0.0642 |
| 1077.7 | A | 0.2471 | 1.025 | 0.0000 | 0.0277 |
| 1082.0 | A | 0.5988 | 1.067 | 0.0000 | 0.0646 |
| 1084.2 | B | 0.5061 | 0.359 | 0.0017 | 0.0140 |
| 1100.2 | A | 0.0921 | 0.398 | 0.0000 | 0.0038 |
| 1127.5 | B | 0.0315 | 0.737 | 0.0017 | 0.0017 |

Together with the electrons' part, the tensor at zero strain is:

```
 0.000  -0.415   0.000
 0.000   0.126   0.000
 0.000   0.586   0.000
-0.626   0.000   0.114
 0.000  -0.604   0.000
-0.067   0.000  -0.877
```

So r₆₃ is -0.091 from the electrons plus -0.786 from the ions, or -0.877 pm/V. The bound on d gives an error of 0.002, an error of 0.0499 Å² in each atom's Raman slopes 0.113, the tests of the frequencies 0.004 and the error of ε∞ 0.006, which is 0.114 in quadrature. A slow field also strains the crystal, which adds a part that isn't included. The light's frequency is taken as zero.

The error bars are numerical, and rounded up. They leave out the functional's own error, which is usually the larger, and all effects of temperature.
